# A search for the easiest hydrolysis for F1-1: Ce2CuSi3S9F

Its self-consistent runs, the preliminary ones and those for corrections included. Energies and band edges depend on the program, functional, cutoff and k-points
| Program | Functional | Cutoff (eV) | Cell | Å³/atom | k-points | Energy (eV) | Pressure (GPa) | Largest force (eV/Å) |
| --- | --- | --- | --- | --- | --- | --- | --- | --- |
| VASP | r2scan+rvv10 (spin) | 500 | Cu16Si4 | 11.700 | 4 | −205.63781 |  | 0.0251 |
| VASP | r2scan+rvv10 | 600 | Cu16Si4 | 11.543 | 6 | −205.21477 | 0.151 | 0.0025 |
| VASP | r2scan+rvv10 (spin) | 500 | Cu16Si4 | 11.543 | 11 | −205.45638 |  | 0.2121 |
| VASP | r2scan+rvv10 | 500 | Cu16Si4 | 11.543 | 11 | −205.45639 |  | 0.2121 |
| VASP | r2scan+rvv10 | 600 | Cu16Si4 | 11.543 | 22 | −205.35498 | −0.028 | 0.1921 |
| VASP | r2scan+rvv10 (spin) | 500 | Si4S8 | 24.853 | 9 | −106.35600 |  | 0.0833 |
| VASP | r2scan+rvv10 | 600 | Si4S8 | 22.899 | 6 | −106.43515 | 0.018 | 0.0068 |
| VASP | r2scan+rvv10 | 600 | Si4S8 | 22.821 | 7 | −106.44437 | 0.019 | 0.0027 |
| VASP | r2scan+rvv10 | 600 | Si4S8 | 22.821 | 28 | −106.44898 | 0.081 | 0.0061 |
| VASP | r2scan+rvv10 (spin) | 500 | Cu5Si2S7 | 17.419 | 11 | −132.75445 |  | 0.1112 |
| VASP | r2scan+rvv10 | 600 | Cu5Si2S7 | 17.182 | 12 | −132.78664 | 0.004 | 0.0155 |
| VASP | r2scan+rvv10 (spin) | 500 | Cu5Si2S7 | 17.182 | 35 | −132.77059 |  | 0.0468 |
| VASP | r2scan+rvv10 | 500 | Cu5Si2S7 | 17.182 | 35 | −132.77059 |  | 0.0463 |
| VASP | r2scan+rvv10 | 600 | Cu5Si2S7 | 17.182 | 58 | −132.75228 | 0.090 | 0.0596 |
| VASP | r2scan+rvv10 (spin) | 500 | Ce6Si2Cu2S14 | 22.105 | 6 | −375.72164 |  | 0.1084 |
| VASP | r2scan+rvv10 (spin) | 600 | Ce6Si2Cu2S14 | 21.690 | 6 | −375.81417 | −0.012 | 0.0063 |
| VASP | r2scan+rvv10 (spin) | 600 | Ce6Si2Cu2S14 | 21.690 | 16 | −375.81112 | 0.152 | 0.0043 |
| VASP | r2scan+rvv10 | 500 | Ce6Si2Cu2S14 | 21.690 | 9 | −372.20827 |  | 0.2024 |
| VASP | r2scan+rvv10 (spin) | 500 | Ce6Si2Cu2S14 | 21.690 | 9 | −375.77816 |  | 0.0119 |
| VASP | r2scan+rvv10 (spin) | 500 | Ce6Si2Cu2S14 | 21.690 | 9 | −375.77586 |  | 0.0332 |
| VASP | r2scan+rvv10 (spin) | 500 | Ce6Si2Cu2S14 | 21.690 | 15 | −375.77693 |  | 0.0307 |
| VASP | r2scan+rvv10 (spin) | 600 | Ce6Si2Cu2S14 | 21.690 | 9 | −375.80695 | 0.113 | 0.0061 |
| VASP | r2scan+rvv10 (spin) | 500 | Si2S4 | 27.699 | 11 | −53.10317 |  | 0.0246 |
| VASP | r2scan+rvv10 | 600 | Si2S4 | 24.279 | 8 | −53.18074 | 0.004 | 0.0025 |
| VASP | r2scan+rvv10 | 600 | Si2S4 | 24.246 | 8 | −53.18081 | 0.006 | 0.0011 |
| VASP | r2scan+rvv10 | 600 | Si2S4 | 24.246 | 30 | −53.17896 | 0.072 | 0.0045 |
| VASP | r2scan+rvv10 (spin) | 500 | Si4Cu10S14 | 17.481 | 6 | −265.29824 |  | 0.1703 |
| VASP | r2scan+rvv10 | 600 | Si4Cu10S14 | 17.214 | 11 | −265.29843 | 0.005 | 0.0203 |
| VASP | r2scan+rvv10 (spin) | 500 | Si4Cu10S14 | 17.214 | 18 | −265.31546 |  | 0.0292 |
| VASP | r2scan+rvv10 | 500 | Si4Cu10S14 | 17.214 | 18 | −265.31547 |  | 0.0284 |
| VASP | r2scan+rvv10 | 600 | Si4Cu10S14 | 17.214 | 36 | −265.28272 | 0.033 | 0.0246 |
| VASP | r2scan+rvv10 | 600 | O1H2 | 650.000 | 1 | −15.06425 | −0.002 | 0.0013 |
| VASP | r2scan+rvv10 | 600 | O1H2 | 650.000 | 1 | −15.06427 | −0.002 | 0.0012 |
| VASP | r2scan+rvv10 | 600 | F1H1 | 975.000 | 1 | −9.02222 | 0.001 | 0.0003 |
| VASP | r2scan+rvv10 | 600 | F1H1 | 975.000 | 1 | −9.02222 | 0.001 | 0.0004 |
| VASP | r2scan+rvv10 (spin) | 500 | Si3O6 | 12.652 | 13 | −88.07432 |  | 0.0494 |
| VASP | r2scan+rvv10 | 600 | Si3O6 | 12.206 | 7 | −88.09408 | −0.076 | 0.0245 |
| VASP | r2scan+rvv10 | 600 | Si3O6 | 12.206 | 27 | −88.09413 | −0.070 | 0.0245 |
| VASP | r2scan+rvv10 (spin) | 500 | Cu3Si1S4 | 17.395 | 8 | −76.10761 |  | 0.1190 |
| VASP | r2scan+rvv10 | 600 | Cu3Si1S4 | 17.201 | 12 | −76.01543 | 0.013 | 0.0098 |
| VASP | r2scan+rvv10 (spin) | 500 | Cu3Si1S4 | 17.201 | 27 | −76.01152 |  | 0.0584 |
| VASP | r2scan+rvv10 | 500 | Cu3Si1S4 | 17.201 | 27 | −76.01152 |  | 0.0598 |
| VASP | r2scan+rvv10 | 600 | Cu3Si1S4 | 17.201 | 48 | −76.00101 | 0.069 | 0.0548 |
| VASP | r2scan+rvv10 (spin) | 500 | Ce6Cu1Si2S14 | 22.643 | 6 | −364.36941 |  | 0.1821 |
| VASP | r2scan+rvv10 (spin) | 600 | Ce6Cu1Si2S14 | 21.913 | 6 | −364.53010 | −0.039 | 0.0182 |
| VASP | r2scan+rvv10 | 500 | Ce6Cu1Si2S14 | 21.913 | 16 | −361.90749 |  | 0.2793 |
| VASP | r2scan+rvv10 (spin) | 500 | Ce6Cu1Si2S14 | 21.913 | 16 | −364.44093 |  | 0.0680 |
| VASP | r2scan+rvv10 (spin) | 500 | Ce6Cu1Si2S14 | 21.913 | 16 | −364.41440 |  | 0.0699 |
| VASP | r2scan+rvv10 (spin) | 500 | Ce6Cu1Si2S14 | 21.913 | 40 | −364.46751 |  | 0.0404 |
| VASP | r2scan+rvv10 (spin) | 500 | H16S8 | 15.047 | 6 | −121.36924 |  | 0.0633 |
| VASP | r2scan+rvv10 | 600 | H16S8 | 14.144 | 5 | −121.42467 | 0.048 | 0.0147 |
| VASP | r2scan+rvv10 | 600 | H16S8 | 14.144 | 22 | −121.47370 | −0.056 | 0.0330 |
| VASP | r2scan+rvv10 | 600 | S1H2 | 650.000 | 1 | −14.82476 | −0.001 | 0.0001 |
| VASP | r2scan+rvv10 | 600 | S1H2 | 650.000 | 1 | −14.82476 | −0.001 | 0.0002 |
